# HSE06 under pressure for S2: Zr5Po4F12

Its self-consistent runs, the preliminary ones and those for corrections included. Energies and band edges depend on the program, functional, cutoff and k-points. A gap that is reported also takes in k-points off these meshes. More runs aren't shown, and the results use them
| Program | Functional | Cutoff (eV) | Cell | Å³/atom | k-points | Energy (eV) | Band edges on its mesh (eV) | Pressure (GPa) | Largest force (eV/Å) |
| --- | --- | --- | --- | --- | --- | --- | --- | --- | --- |
| Our DFT code | r2scan+rvv10 | 500 | Zr10Po8F24 | 19.761 | 38 | −196633.43688 | 8.6197 9.1772 | −0.141 | 0.0011 |
| Our DFT code | r2scan+rvv10 | 500 | Zr10Po8F24 | 19.960 | 38 | −196633.37195 | 8.4070 9.0669 | −0.814 | 0.0007 |
| Our DFT code | r2scan+rvv10 | 500 | Zr10Po8F24 | 19.960 | 38 | −196633.41445 | 8.4869 9.0364 | −0.480 | 0.0021 |
| Our DFT code | r2scan+rvv10 | 500 | Zr10Po8F24 | 19.960 | 38 | −196633.41089 | 8.5084 9.0367 | −0.590 | 0.0014 |
| Our DFT code | r2scan+rvv10 | 500 | Zr10Po8F24 | 19.761 | 38 | −196633.43551 | 8.6242 9.1744 | −0.191 | 0.0018 |
| Our DFT code | r2scan+rvv10 | 500 | Zr10Po8F24 | 19.761 | 38 | −196633.42470 | 8.6226 9.1790 | −0.136 | 0.0020 |
| Our DFT code | r2scan+rvv10 | 500 | Zr10Po8F24 | 19.761 | 38 | −196633.43111 | 8.6193 9.1774 | −0.142 | 0.0020 |
| Our DFT code | r2scan+rvv10 | 500 | Zr10Po8F24 | 20.161 | 38 | −196633.38064 | 8.3370 8.9115 | −0.992 | 0.0015 |
| Our DFT code | r2scan+rvv10 | 500 | Zr10Po8F24 | 20.161 | 38 | −196633.38035 | 8.3366 8.9118 | −0.993 | 0.0019 |
| Our DFT code | hse06 | 500 | Zr10Po8F24 | 19.761 | 4 | −196478.58963 | 8.5347 9.3782 |  |  |
| Our DFT code | r2scan+rvv10 | 500 | Zr10Po8F24 | 19.761 | 18 | −196633.43093 | 8.6216 9.1793 |  |  |
| Our DFT code | r2scan+rvv10 | 500 | Zr10Po8F24 | 20.161 | 18 | −196633.37452 | 8.3388 8.9136 |  |  |
| Our DFT code | hse06 | 500 | Zr10Po8F24 | 19.761 | 4 | −196478.59890 | 8.5448 9.3632 |  |  |
| Our DFT code | hse06 | 500 | Zr10Po8F24 | 20.161 | 4 | −196478.65361 | 8.2583 9.1004 |  |  |
